# Band alignment by G₀W₀ for S1: Na5SbO

Its self-consistent runs, the preliminary ones and those for corrections included. Energies and band edges depend on the cutoff and k-points, and different programs and functionals share no zero. A gap that is reported also takes in k-points off these meshes
| Program | Functional | Cutoff (eV) | Cell | Å³/atom | k-points | Energy (eV) | Band edges on its mesh (eV) | Pressure (GPa) | Largest force (eV/Å) |
| --- | --- | --- | --- | --- | --- | --- | --- | --- | --- |
| Our DFT code | r2scan+rvv10 | 500 | Na20Sb4O4 | 21.218 | 8 | −58040.26262 | 4.0935 5.4451 | 0.156 | 0.0263 |
| Our DFT code | r2scan+rvv10 | 500 | Na20Sb4O4 | 21.218 | 22 | −58040.26960 | 4.0925 5.4448 | 0.159 | 0.0262 |
| Our DFT code | r2scan+rvv10 | 500 | Na20Sb4O4 | 21.218 | 8 | −58040.26262 | 4.0935 5.4451 |  |  |
| Our DFT code | r2scan+rvv10 | 500 | Na20Sb4O4 | 37.722 | 4 | −58038.11014 | 0.6986 1.9221 | −0.226 | 0.0174 |
| Our DFT code | r2scan+rvv10 | 500 | Na20Sb4O4 | 37.722 | 9 | −58038.14891 | 0.6972 1.9203 | −0.227 | 0.0175 |
| Our DFT code | r2scan+rvv10 | 500 | Na20Sb4O4 | 21.218 | 18 | −58040.26393 | 4.0934 5.4451 | 0.159 | 0.0259 |
| Our DFT code | r2scan+rvv10 | 500 | O8Na40Sb8 | 47.966 | 2 | −116072.65976 | 0.1122 0.7251 | 0.192 | 0.0178 |
| Our DFT code | r2scan+rvv10 | 500 | O8Na40Sb8 | 47.966 | 6 | −116072.70879 | 0.0899 0.7205 | 0.194 | 0.0270 |
| Our DFT code | r2scan+rvv10 | 500 | Na20Sb4O4 | 21.218 | 24 | −58040.26946 | 4.0926 5.4448 | 0.159 | 0.0262 |
| Our DFT code | r2scan+rvv10 | 500 | Na40Sb8O8 | 47.420 | 4 | −116073.09182 | 0.4473 0.8828 | −0.117 | 0.0120 |
| Our DFT code | r2scan+rvv10 | 500 | Na40Sb8O8 | 47.420 | 6 | −116073.12151 | 0.4406 0.8814 | −0.118 | 0.0103 |
| Our DFT code | r2scan+rvv10 | 500 | Na20Sb4O4 | 21.218 | 24 | −58040.26926 | 4.0926 5.4448 | 0.159 | 0.0262 |
| Our DFT code | r2scan+rvv10 | 500 | Na40Sb8O8 | 29.470 | 4 | −116078.34012 | 1.9023 3.1888 | −0.096 | 0.0408 |
| Our DFT code | r2scan+rvv10 | 500 | Na40Sb8O8 | 29.470 | 9 | −116078.40949 | 1.9064 3.1873 | −0.097 | 0.0426 |
| VASP | r2scan+rvv10 | 600 | Na20Sb4O4 | 21.218 | 8 | −215.75103 |  | 0.034 | 0.0191 |
